# Thermal expansion and heat capacity: Mg2SbP3O12, polymorph S4

The nominal charges in Mg2SbP3O12 are Mg +2, Sb +5, P +5 and O -2.

Thermal expansion and heat capacity of polymorph S4, from harmonic phonons in the learned potential
| At 300 K | Value | Error bar | The bar covers |
| --- | --- | --- | --- |
| Volume expansion, first order (10⁻⁶/K) | 17.9 | ±4.1 | supercell, mesh and strain; the two theories |
| Volume expansion, quasi-harmonic over volume (10⁻⁶/K) | 21.9 | ±4.1 | the two theories; the fit's range |
| Grüneisen parameter, αBV/Cv | 0.50 | ±0.11 | supercell, mesh and strain; the two theories |
| Cp (J/(K mol of atoms)) | 15.77 | ±0.02 | supercell, mesh and strain; the expansion's bar |
| Vibrational entropy (J/(K mol of atoms)) | 14.85 | ±0.01 | supercell, mesh and strain |
| Static bulk modulus (GPa) | 53.1 | ±0.1 | supercell, mesh and strain |
| Bulk modulus, quasi-harmonic over volume (GPa) | 49.0 | ±0.5 | the fit's range |
| Cp (J/(g K)) | 0.623 | ±0.001 | supercell, mesh and strain; the expansion's bar |
| Debye temperature of the hot limit, from the mean square frequency (K) | 1169 | not calculated | nothing |

Linear expansion of S4 at 300 K, to first order (10⁻⁶/K)
| Run | Along a | Along b | Along c | Least principal value | Middle | Greatest |
| --- | --- | --- | --- | --- | --- | --- |
| Main | 3.4 | 7.1 | 7.1 | 3.4 | 7.1 | 7.3 |
| Repeated with other settings | 3.4 | 7.1 | 7.1 | 3.4 | 7.1 | 7.3 |

Against temperature
| T (K) | Volume expansion, first order (10⁻⁶/K) | Volume expansion, quasi-harmonic over volume (10⁻⁶/K) | Cp, first order (J/(g K)) | Bulk modulus, quasi-harmonic over volume (GPa) |
| --- | --- | --- | --- | --- |
| 100 | 5.0 | 7.0 | 0.225 | 51.2 |
| 200 | 13.3 | 16.3 | 0.468 | 50.1 |
| 300 | 17.9 | 21.9 | 0.623 | 49.0 |
| 400 | 20.4 | 25.7 | 0.727 | 47.8 |
| 600 | 23.0 | 31.0 | 0.845 | 45.3 |
| 900 | 24.4 | 37.9 | 0.921 | 41.3 |

Sources of the error bar on the first-order volume expansion of S4, added in quadrature
| Source | Arithmetic | Change (10⁻⁶/K) |
| --- | --- | --- |
| supercell, mesh and strain | 17.80 − 17.89 | −0.09 |
| the two theories | 21.94 − 17.89 | 4.05 |

Limits and warnings
No bar covers anharmonicity beyond the quasi-harmonic level or the functional's error.
For Mg in S4 50% of the rms force isn't harmonic at 600 K, so that element's motion is rough from there.
No separate long-range electric term is added to the phonons, so the splitting of longitudinal from transverse optical modes is missing at Γ and rough near it.
Values above room temperature assume that the phase survives.

Wall time and hardware
The relaxation and the phonons at rest, under strain and at each volume, with their tests, in the learned potential, for S4 (36 atoms in the cell): 109 s on one H100 and 20 CPU cores, both shared with up to five other calculations.
